# The insertion of one atom for TiO3: TiXeO3

Its self-consistent runs, the preliminary ones and those for corrections included. Energies and band edges depend on the program, functional, cutoff and k-points. VASP's pressures are less well converged than its energies
| Program | Functional | Cutoff (eV) | Cell | Å³/atom | k-points | Energy (eV) | Pressure (GPa) | Largest force (eV/Å) |
| --- | --- | --- | --- | --- | --- | --- | --- | --- |
| VASP | r2scan+rvv10 (spin) | 600 | Ti4O12Li1 | 11.607 | 10 | −174.57082 | −10.340 | 3.0494 |
| VASP | r2scan+rvv10 (spin) | 600 | Ti4O12Li1 | 11.073 | 10 | −175.38147 | 0.000 | 0.0194 |
| VASP | r2scan+rvv10 (spin) | 600 | Ti4O12Li1 | 11.636 | 10 | −173.74023 | −8.410 | 4.2279 |
| VASP | r2scan+rvv10 (spin) | 600 | Ti4O12Li1 | 11.076 | 10 | −175.38125 | −0.015 | 0.0206 |
| VASP | r2scan+rvv10 (spin) | 600 | Ti4O12Li1 | 11.087 | 10 | −175.38189 | −0.005 | 0.0087 |
| VASP | r2scan+rvv10 (spin) | 600 | Ti4O12Li1 | 11.079 | 10 | −175.38150 | 0.015 | 0.0370 |
| VASP | r2scan+rvv10 (spin) | 600 | Ti4O12Li1 | 11.079 | 10 | −175.38153 | 0.014 | 0.0374 |
| VASP | r2scan+rvv10 (spin) | 600 | Ti4O12Li1 | 11.078 | 10 | −175.38180 | 0.006 | 0.0065 |
| VASP | r2scan+rvv10 (spin) | 600 | Ti4O12Li1 | 11.078 | 26 | −175.38441 | 0.024 | 0.0203 |
| VASP | r2scan+rvv10 (spin) | 600 | Ti4O12 | 12.451 | 10 | −168.66594 | −0.023 | 0.0101 |
| VASP | r2scan+rvv10 (spin) | 600 | Ti4O12 | 12.451 | 26 | −168.66561 | 0.034 | 0.0103 |
| VASP | r2scan+rvv10 (spin) | 600 | Ti4O12 | 12.487 | 10 | −168.66542 | −0.064 | 0.0173 |
| VASP | r2scan+rvv10 (spin) | 600 | Ti4O12 | 12.487 | 26 | −168.66541 | −0.046 | 0.0173 |
